# The study of a defect in HSE06 for S44: KSe5Br3N4O3

Its self-consistent runs, the preliminary ones and those for corrections included. Energies and band edges depend on the cutoff and k-points, and different programs and functionals share no zero. A gap that is reported also takes in k-points off these meshes
| Program | Functional | Cutoff (eV) | Cell | Å³/atom | k-points | Energy (eV) | Band edges on its mesh (eV) | Pressure (GPa) | Largest force (eV/Å) |
| --- | --- | --- | --- | --- | --- | --- | --- | --- | --- |
| Our DFT code | r2scan+rvv10 | 500 | K2N8Se10Br6O6 | 25.640 | 7 | −81084.70952 | 2.3030 3.7221 | −0.255 | 0.6046 |
| Our DFT code | r2scan+rvv10 | 500 | K2N8Se10Br6O6 | 25.489 | 7 | −81084.72332 | 2.3540 3.7709 | 0.000 | 0.0011 |
| Our DFT code | r2scan+rvv10 | 500 | K2N8Se10Br6O6 | 25.489 | 31 | −81084.72351 | 2.3565 3.7662 | 0.000 | 0.0013 |
| Our DFT code | r2scan (the frozen core as stored) | 500 | K2N8Se10Br6O6 | 25.489 | 7 | −81111.84038 | 2.3623 3.7855 | 0.557 | 0.1230 |
| Our DFT code | r2scan (the frozen core as stored) | 500 | K2N8Se10Br6O6 | 25.489 | 31 | −81111.84056 | 2.3647 3.7811 | 0.557 | 0.1230 |
| Our DFT code | r2scan (the frozen core as stored) | 500 | K2N8Se10Br6O6 | 25.489 | 31 | −81111.84056 | 2.3647 3.7811 |  |  |
| Our DFT code | hse06 (the frozen core as stored) | 500 | K2N8Se10Br6O6 | 25.489 | 4 | −80963.25319 | 1.9891 4.1091 |  |  |
| Our DFT code | r2scan (the frozen core as stored) | 500 | K2N8Se10Br6O6 | 25.489 | 16 | −81111.84057 | 2.3647 3.7811 | 0.557 | 0.1230 |
| VASP | r2scan | 420 | K2N8Se10Br6O6 | 25.489 | 16 | −356.99816 |  | 0.543 | 2.8224 |
| VASP | r2scan+rvv10 | 420 | K2N8Se10Br6O6 | 25.489 | 16 | −350.87515 |  | 0.026 | 2.9034 |
| Our DFT code | r2scan | 500 | K2N8Se10Br6O6 | 25.489 | 7 | −81111.80367 | 2.3657 3.7901 | 0.585 | 0.0870 |
| Our DFT code | r2scan | 500 | K2N8Se10Br6O6 | 25.489 | 31 | −81111.80385 | 2.3681 3.7857 | 0.585 | 0.0870 |
| Our DFT code | r2scan | 500 | K2N8Se10Br6O6 | 25.489 | 7 | −81111.80367 | 2.3657 3.7901 |  |  |
| Our DFT code | r2scan | 500 | K2N8Se10Br6O6 | 25.489 | 16 | −81111.80381 | 2.3682 3.7857 |  |  |

Its other runs
| Program | Run | Functional | Cutoff or basis | Atoms | k-mesh | Charge | Energy (eV) | Levels round the gap (eV) |
| --- | --- | --- | --- | --- | --- | --- | --- | --- |
| VASP | supercell | pbesol | 420 eV | 64 | one point |  | −327.95372 | −0.230 −0.137 0.934 1.093 |
| VASP | supercell | pbesol | 420 eV | 64 | one point | +1 | −332.10442 | −0.064 0.038 1.045 1.202 |
| VASP | supercell | pbesol | 420 eV | 64 | one point | +1 | −332.22837 | −0.080 0.011 1.025 1.181 |
| VASP | supercell | pbesol | 420 eV | 64 | one point | +3 | −332.35486 | −0.298 −0.213 0.562 1.020 |
| VASP | supercell | pbesol | 420 eV | 64 | one point | +3 | −332.35365 | −0.299 −0.221 0.582 1.020 |
| VASP | supercell | pbesol | 420 eV | 64 | one point | +3 | −329.15715 | −0.159 −0.033 0.170 1.048 |
| VASP | supercell | pbesol | 420 eV | 64 | one point | -1 | −330.84466 | 0.278 0.442 1.128 1.514 |
| VASP | supercell | pbesol | 420 eV | 64 | one point | -1 | −330.84473 | 0.280 0.431 1.139 1.539 |
| VASP | supercell | pbesol | 420 eV | 64 | one point | -1 | −330.84388 | 0.291 0.444 1.120 1.535 |
| VASP | supercell | pbesol | 420 eV | 64 | one point | -1 | −330.83979 | 0.271 0.445 1.133 1.523 |
| VASP | supercell | pbesol | 420 eV | 64 | one point | -1 | −330.83039 | 0.277 0.421 1.115 1.524 |
| VASP | supercell | pbesol | 420 eV | 64 | one point |  | −331.44573 | 0.090 0.506 1.139 1.548; −0.038 0.117 0.820 1.158 |
| VASP | supercell | pbesol | 420 eV | 64 | one point |  | −331.44925 | 0.091 0.524 1.153 1.547; −0.034 0.119 0.841 1.171 |
| VASP | supercell | pbesol | 420 eV | 64 | one point | +2 | −332.23822 | −0.239 −0.129 1.006 1.170; −0.314 −0.126 0.009 1.012 |
| VASP | supercell | pbesol | 420 eV | 64 | one point | +2 | −332.23757 | −0.245 −0.135 1.002 1.187; −0.314 −0.130 0.004 1.008 |
| VASP | supercell | r2scan+rvv10 | 420 eV | 64 | one point |  | −702.06790 | −0.565 −0.495 1.019 1.156 |
| VASP | supercell | r2scan+rvv10 | 420 eV | 64 | one point | +1 | −725.93162 | −0.377 −0.309 1.050 1.195 |
| VASP | supercell | r2scan+rvv10 | 420 eV | 64 | one point |  | −725.20409 | −0.284 0.261 1.161 1.527; −0.351 −0.252 0.979 1.188 |
